# Phonons of Li2Pb3O7 in DFT: Li2Pb3XeO9

Calculated with VASP (r²SCAN+rVV10) and phonopy.

## The displacements

| Run | Atom | Displacement (Å) | Energy above the undisplaced cell (meV) | Restoring force over displacement (eV/Å²) | Electronic steps |
| --- | --- | --- | --- | --- | --- |
| 1 | Li 1 | −0.0171 0.0000 −0.0104 | 0.90 | 4.589 | 11 |
| 2 | Li 4 | −0.0171 0.0000 −0.0104 | 0.98 | 4.124 | 11 |
| 3 | Li 7 | −0.0171 0.0000 −0.0104 | 1.49 | 6.495 | 11 |
| 4 | Li 10 | −0.0171 0.0000 −0.0104 | 1.61 | 6.041 | 11 |
| 5 | O 13 | −0.0171 0.0000 −0.0104 | 2.36 | 11.729 | 10 |
| 6 | O 13 | 0.0085 0.0148 −0.0104 | 1.94 | 7.021 | 10 |
| 7 | O 13 | 0.0085 −0.0148 −0.0104 | 2.54 | 11.484 | 11 |
| 8 | O 22 | −0.0171 0.0000 −0.0104 | 2.07 | 7.863 | 11 |
| 9 | O 22 | 0.0085 0.0148 −0.0104 | 3.00 | 14.744 | 12 |
| 10 | O 22 | 0.0085 −0.0148 −0.0104 | 1.72 | 7.277 | 12 |
| 11 | O 31 | −0.0171 0.0000 −0.0104 | 1.33 | 4.844 | 11 |
| 12 | O 31 | 0.0085 0.0148 −0.0104 | 3.52 | 17.830 | 10 |
| 13 | O 31 | 0.0085 −0.0148 −0.0104 | 1.76 | 7.587 | 11 |
| 14 | O 40 | −0.0171 0.0000 −0.0104 | 2.91 | 14.135 | 10 |
| 15 | O 40 | 0.0085 0.0148 −0.0104 | 1.34 | 4.769 | 12 |
| 16 | O 40 | 0.0085 −0.0148 −0.0104 | 2.30 | 10.779 | 11 |
| 17 | O 49 | −0.0171 0.0000 −0.0104 | 2.13 | 10.140 | 11 |
| 18 | O 52 | −0.0171 0.0000 −0.0104 | 2.11 | 9.994 | 9 |
| 19 | Pb 55 | −0.0171 0.0000 −0.0104 | 3.09 | 15.650 | 11 |
| 20 | Pb 55 | 0.0085 0.0148 −0.0104 | 4.17 | 20.628 | 11 |
| 21 | Pb 55 | 0.0085 −0.0148 −0.0104 | 4.40 | 20.678 | 11 |
| 22 | Pb 64 | −0.0171 0.0000 −0.0104 | 3.81 | 18.110 | 11 |
| 23 | Pb 64 | 0.0085 0.0148 −0.0104 | 4.14 | 19.736 | 11 |
| 24 | Pb 64 | 0.0085 −0.0148 −0.0104 | 3.76 | 19.206 | 10 |
| 25 | Li 1 | 0.0171 0.0000 0.0104 | 0.91 | 3.522 | 10 |
| 26 | Li 4 | 0.0171 0.0000 0.0104 | 0.98 | 4.040 | 12 |
| 27 | Li 7 | 0.0171 0.0000 0.0104 | 1.23 | 5.388 | 11 |
| 28 | Li 10 | 0.0171 0.0000 0.0104 | 1.31 | 6.102 | 11 |
| 29 | O 13 | 0.0171 0.0000 0.0104 | 2.62 | 11.202 | 12 |
| 30 | O 13 | −0.0085 −0.0148 0.0104 | 1.30 | 7.371 | 12 |
| 31 | O 13 | −0.0085 0.0148 0.0104 | 2.39 | 11.222 | 10 |
| 32 | O 22 | 0.0171 0.0000 0.0104 | 1.40 | 7.594 | 11 |
| 33 | O 22 | −0.0085 −0.0148 0.0104 | 3.39 | 15.293 | 11 |
| 34 | O 22 | −0.0085 0.0148 0.0104 | 1.58 | 7.353 | 11 |
| 35 | O 31 | 0.0171 0.0000 0.0104 | 1.04 | 5.029 | 11 |
| 36 | O 31 | −0.0085 −0.0148 0.0104 | 3.87 | 17.202 | 11 |
| 37 | O 31 | −0.0085 0.0148 0.0104 | 1.63 | 7.458 | 10 |
| 38 | O 40 | 0.0171 0.0000 0.0104 | 3.30 | 14.986 | 11 |
| 39 | O 40 | −0.0085 −0.0148 0.0104 | 0.94 | 4.694 | 11 |
| 40 | O 40 | −0.0085 0.0148 0.0104 | 2.34 | 10.489 | 11 |
| 41 | O 49 | 0.0171 0.0000 0.0104 | 2.33 | 10.352 | 10 |
| 42 | O 52 | 0.0171 0.0000 0.0104 | 2.35 | 10.572 | 11 |
| 43 | Pb 55 | 0.0171 0.0000 0.0104 | 3.46 | 15.238 | 12 |
| 44 | Pb 55 | −0.0085 −0.0148 0.0104 | 4.58 | 21.203 | 11 |
| 45 | Pb 55 | −0.0085 0.0148 0.0104 | 4.19 | 20.328 | 10 |
| 46 | Pb 64 | 0.0171 0.0000 0.0104 | 3.76 | 17.768 | 11 |
| 47 | Pb 64 | −0.0085 −0.0148 0.0104 | 4.21 | 20.014 | 12 |
| 48 | Pb 64 | −0.0085 0.0148 0.0104 | 4.33 | 19.315 | 11 |

## The run that the report quotes

```
DAV:   6    -0.138778994263E+04   -0.23285E-03   -0.68866E-03  9704   0.321E-01    0.118E-01
DAV:   7    -0.138778980039E+04    0.14224E-03   -0.56484E-04  9344   0.179E-01    0.329E-02
DAV:   8    -0.138778979187E+04    0.85138E-05   -0.27324E-04  9088   0.650E-02    0.186E-02
DAV:   9    -0.138778976725E+04    0.24628E-04   -0.20405E-05  7664   0.272E-02    0.588E-03
DAV:  10    -0.138778975924E+04    0.80093E-05   -0.26775E-06  4016   0.145E-02    0.231E-03
DAV:  11    -0.138778975687E+04    0.23628E-05   -0.20474E-06  3824   0.904E-03    0.986E-04
DAV:  12    -0.138778975695E+04   -0.74389E-07   -0.10974E-06  3728   0.766E-03
   1 F= -.13877898E+04 E0= -.13877898E+04  d E =-.100041E-10
```

```
  FREE ENERGIE OF THE ION-ELECTRON SYSTEM (eV)
  ---------------------------------------------------
  free  energy   TOTEN  =     -1387.78975695 eV

  energy  without entropy=    -1387.78975695  energy(sigma->0) =    -1387.78975695
 POSITION                                       TOTAL-FORCE (eV/Angst)
 -----------------------------------------------------------------------------------
     -0.00000     -0.00000    -12.79680        -0.000850     -0.002998     -0.022855
     -0.00000     -0.00000     -7.77187         0.011358     -0.023873      0.006946
     -0.00000      0.00000     -2.74694         0.000711      0.001181     -0.005545
      0.00000     -0.00000    -10.28433         0.000504     -0.007185      0.013106
     -0.00000      0.00000     -5.25940         0.004071     -0.000773     -0.014168
      0.00000     -0.00000     -0.23447        -0.000370     -0.000787     -0.013704
      0.00000     -4.74112     -5.50104        -0.020432     -0.032072      0.027515
      4.10593      2.37056     -5.50104         0.015936     -0.009611      0.001926
     -4.10592      2.37056     -5.50104         0.001192      0.023744     -0.005475
     -4.10593     -2.37056     -8.01350        -0.002533     -0.004257     -0.000689
     -0.00000      4.74112     -8.01350        -0.005107      0.004196      0.004140
      4.10592     -2.37056     -8.01350        -0.004584      0.001351     -0.002336
     -3.56117     -0.77426     -8.99344        -0.021978     -0.006463      0.010953
     -3.56117     -0.77426     -3.96851        -0.015646     -0.004524      0.010519
      4.65068     -0.77426     -8.99344        -0.006305     -0.001172      0.007563
      2.45111     -2.69693     -3.96851         0.014174     -0.017040      0.009219
     -1.65481      4.41474     -8.99344         0.016727     -0.006244      0.003975
      2.45111     -2.69693     -8.99344        -0.043203     -0.030791      0.044855
     -2.99587     -3.64048     -8.99344         0.004380      0.004418      0.022237
      1.11005      3.47119     -8.99344         0.004226      0.024328     -0.000993
      1.11005      3.47119     -3.96851         0.007746      0.013986      0.010704
      3.56117      0.77426    -11.50590         0.019859      0.026654     -0.001697
      3.56117      0.77426     -6.48097         0.016511      0.012894      0.008180
     -4.65068      0.77426     -6.48097         0.012206      0.005414      0.015573
      1.65481     -4.41474     -6.48097        -0.010764     -0.038875      0.041974
     -2.45111      2.69693    -11.50590        -0.011549      0.010266      0.008481
     -2.45111      2.69693     -6.48097        -0.017618     -0.000170      0.003215
     -1.11005     -3.47119     -6.48097        -0.035684     -0.048033      0.042224
      2.99587      3.64048     -6.48097         0.002466     -0.015254      0.006805
     -1.11005     -3.47119    -11.50590        -0.002045     -0.023157      0.004975
     -1.15469      1.18697     -3.99826         0.002334     -0.004606      0.013859
      7.05716      1.18697     -9.02319         0.014857      0.011604     -0.007937
     -1.15469      1.18697     -9.02319         0.013151      0.010061     -0.001008
     -0.45061     -1.59347     -9.02319         0.015518     -0.056600      0.050185
     -0.45061     -1.59347     -3.99826        -0.015760      0.003814     -0.004199
     -4.55653      5.51820     -9.02319        -0.011082      0.010706     -0.001973
     -2.50064     -6.70517     -9.02319         0.000601     -0.009146      0.002715
      1.60529      0.40650     -9.02319         0.002677      0.004249     -0.000628
      1.60529      0.40650     -3.99826        -0.004266     -0.009418      0.008694
      1.15469     -1.18697     -1.48580        -0.012245     -0.003618      0.001263
      1.15469     -1.18697    -11.53566        -0.013332      0.000084     -0.009478
      1.15469     -1.18697     -6.51073        -0.025086     -0.063560     -0.026039
      0.45061      1.59347    -11.53566         0.017288     -0.003178     -0.003317
      0.45061      1.59347     -6.51073         0.006809     -0.005470      0.003711
      0.45061      1.59347     -1.48580        -0.000362     -0.007542      0.008346
     -1.60529     -0.40650     -6.51073         0.000065      0.002505      0.010688
     -1.60529     -0.40650     -1.48580         0.002118      0.019561     -0.002451
     -1.60529     -0.40650    -11.53566         0.000247      0.021183     -0.008174
      0.00000     -4.74112     -8.69867        -0.019315     -0.038502     -0.014372
      4.10593      2.37056     -8.69867         0.002993      0.005401     -0.009902
     -4.10592      2.37056     -8.69867         0.001103      0.000195     -0.003067
     -4.10593     -2.37056     -6.18620         0.009259     -0.002681     -0.002788
     -0.00000      4.74112     -6.18620         0.011639      0.006515     -0.011800
      4.10592     -2.37056     -6.18620         0.005009     -0.009542      0.005256
     -0.68053      2.84247    -10.23896        -0.015189      0.001982     -0.002162
     -0.68053      2.84247     -5.21403        -0.018327      0.039923      0.005824
      3.42540     -4.26920     -5.21403         0.019834      0.011483      0.007478
     -2.12139     -2.01059     -5.21403        -0.020674      0.022006      0.016237
      1.98454      5.10108     -5.21403        -0.010379     -0.013649     -0.001854
     -2.12139     -2.01059    -10.23896         0.022563      0.003513      0.002462
     -5.40994     -0.83188     -5.21403         0.005636      0.000406     -0.010594
      2.80192     -0.83188    -10.23896        -0.014660     -0.039033      0.028207
      2.80192     -0.83188     -5.21403        -0.005274      0.003949     -0.025103
      0.67200     -2.85725     -7.71606         0.141286      0.338011     -0.177291
      0.68053     -2.84247     -2.70157         0.007195     -0.009348     -0.001910
     -3.42540      4.26920     -7.72650         0.003604     -0.006754     -0.000147
     -1.98454     -5.10108     -7.72650        -0.049723     -0.033418     -0.022189
      2.12139      2.01059     -7.72650         0.000352     -0.006672     -0.004591
      2.12139      2.01059     -2.70157         0.005491      0.014722     -0.017311
     -2.80192      0.83188     -2.70157         0.011994     -0.054505     -0.016099
      5.40994      0.83188     -7.72650        -0.012045     -0.012743     -0.001386
     -2.80192      0.83188     -7.72650        -0.009302      0.002957     -0.014780
 -----------------------------------------------------------------------------------
    total drift:                                0.001038      0.000020     -0.075935
```

## Frequencies at the wave vectors that the supercell holds, in THz

(−0.333, 0.333, 0.333): 1.73 1.84 1.85 2.16 2.23 2.38 2.85 3.07 3.14 3.24 3.31 3.38 3.97 4.11 4.38 4.40 4.50 4.59 4.69 4.93 5.73 7.02 7.43 7.54 7.63 7.94 8.19 8.36 9.34 9.54 9.71 9.72 9.78 10.03 10.07 10.24 10.51 10.79 10.83 11.15 11.18 11.53 11.58 11.58 11.91 11.99 12.00 12.41 12.57 12.65 12.84 12.99 13.09 13.20 13.55 13.92 14.03 14.10 15.06 15.30 15.33 15.57 15.75 15.93 17.07 17.28 17.68 18.24 18.87 18.93 20.74 20.81

Further known sources of error: the PAW files or their frozen cores.
